# A search for the first reaction for S1: Tb2H5Cl

Its self-consistent runs, the preliminary ones and those for corrections included. Energies and band edges depend on the cutoff and k-points, and different programs and functionals share no zero
| Program | Functional | Cutoff (eV) | Cell | Å³/atom | k-points | Energy (eV) | Pressure (GPa) | Largest force (eV/Å) |
| --- | --- | --- | --- | --- | --- | --- | --- | --- |
| VASP | r2scan+rvv10 (spin, 4f in the core) | 500 | Tb6H18 | 9.695 | 7 | −265.04803 |  | 0.0248 |
| VASP | r2scan+rvv10 (4f in the core) | 600 | Tb6H18 | 9.596 | 12 | −265.12017 | −0.007 | 0.0035 |
| VASP | r2scan+rvv10 (4f in the core) | 600 | Tb6H18 | 9.596 | 31 | −265.12179 | −0.072 | 0.0172 |
| VASP | r2scan+rvv10 (spin, 4f in the core) | 500 | Tb2H4Cl2 | 15.242 | 8 | −98.62972 |  | 0.0739 |
| VASP | r2scan+rvv10 (4f in the core) | 600 | Tb2H4Cl2 | 14.516 | 8 | −98.67443 | 0.028 | 0.0052 |
| VASP | r2scan+rvv10 (4f in the core) | 600 | Tb2H4Cl2 | 14.516 | 21 | −98.67525 | −0.011 | 0.0063 |
| VASP | r2scan+rvv10 (spin, 4f in the core) | 500 | H6Pt2Tb2 | 10.368 | 17 | −191.55542 |  | 0.1410 |
| VASP | r2scan+rvv10 (4f in the core) | 600 | H6Pt2Tb2 | 10.228 | 22 | −191.61085 | −0.155 | 0.0153 |
| VASP | r2scan+rvv10 (spin, 4f in the core) | 500 | H6Pt2Tb2 | 10.228 | 50 | −191.50942 |  | 0.1666 |
| VASP | r2scan+rvv10 (4f in the core) | 500 | H6Pt2Tb2 | 10.228 | 50 | −191.50943 |  | 0.1676 |
| VASP | r2scan+rvv10 (4f in the core) | 600 | H6Pt2Tb2 | 10.228 | 99 | −191.56211 | 0.194 | 0.1800 |
| VASP | r2scan+rvv10 (4f in the core) | 600 | H6Pt2Tb2 | 10.222 | 99 | −191.60623 | −0.019 | 0.0299 |
